# Powder patterns and thermal motion: Ga2Sb5F21, polymorph S3

DFT here is VASP in r²SCAN+rVV10.

The nominal charges in Ga2Sb5F21 are Ga +3, Sb +3 and F -1.

Conventional cell of polymorph S3 at 300 K, from DFT's static cell and the learned potential's expansion by zero-point and thermal motion together
| Space group | a (Å) | b | c | α (°) | β | γ |
| --- | --- | --- | --- | --- | --- | --- |
| P1 | 4.856 | 7.331 | 11.965 | 85.2 | 88.1 | 87.7 |

Its highest X-ray peaks from 2θ = 3.1° to 70°, simulated for a wavelength of 1.5406 Å and lines 0.12° wide, each given by the reflection that adds the most at its top, and how far the learned potential's own cell would shift that
| h k l | d (Å) | 2θ (°) | Peak's height (highest = 100) | Shift in 2θ (°) |
| --- | --- | --- | --- | --- |
| 1 1 0 | 4.112 | 21.60 | 55 | −0.26 |
| 0 0 3 | 3.973 | 22.36 | 100 | −0.06 |
| 1 1 −1 | 3.804 | 23.37 | 22 | −0.15 |
| 1 −1 1 | 3.745 | 23.74 | 69 | −0.33 |
| 0 1 3 | 3.616 | 24.60 | 30 | −0.13 |
| 1 1 −3 | 2.760 | 32.41 | 20 | 0.01 |

Mean square displacements in S3 at 300 K, in the learned potential (Å²)
| F | Ga | Sb |
| --- | --- | --- |
| 0.0277 | 0.0135 | 0.0169 |

Limits and warnings
Texture, absorption, anomalous scattering and diffuse scattering are left out.
With the force constants interpolated between the supercell's own wave vectors, S3 has imaginary modes down to 0.67i THz, which are left out of any sum that meets them. At q = (0, −1/5, 0) in the conventional cell's reciprocal axes, interpolation gives 0.67i THz, and a supercell that holds that wave vector gives 0.38 THz. So that mode is an artefact of the interpolation. False softness tends to overstate the atoms' thermal motion, and makes other values that hang on the lowest modes less sure.
In S3 46% of the rms force at 600 K isn't harmonic, so its values at that temperature and above are rough.
No separate long-range electric term is added to the phonons, so the splitting of longitudinal from transverse optical modes is missing at Γ and rough near it.
